# Thermoelectric transport: KLuBr4, polymorph S6

The nominal charges in KLuBr4 are K +1, Lu +3 and Br -1.

Seebeck coefficient from the bands alone at 300 K, by net doping, for S6 with a gap of 7.01 eV, in μV/K (VASP, r²SCAN without spin–orbit coupling; BoltzTraP2; ± is the largest change with a tenth of the k-points left out)
| State | Carriers | 10¹⁸ per cm³ | 10¹⁹ | 10²⁰ | 10¹⁹, with the rate following the density of states |
| --- | --- | --- | --- | --- | --- |
| S6 | holes (too heavy for band transport) | +730 | +532 ± 1 | +333 | +489 |
| S6 | electrons | −592 | −395 ± 4 | −208 | −328 |

No power factor or zT
Neither is given for holes and electrons, since their scattering wasn't calculated.
